# Carrier masses: KRbAgSn3F9, polymorph S274

The nominal charges in KRbAgSn3F9 are K +1, Rb +1, Ag +1, Sn +2 and F -1.

Band edges (VASP, r²SCAN without spin–orbit coupling; interpolated by BoltzTraP2)
| State | Share that it stands for at 300 K | k-points | Valence top (eV) | Conduction bottom (eV) | Gap (eV) | Fit's miss at held-out points (meV) |
| --- | --- | --- | --- | --- | --- | --- |
| S274 | 1.00 | 198 | 1.108 | 4.427 | 3.318 | 0.7 |

Effective masses at 300 K and a net doping of 10¹⁷ per cm³, in mₑ (BoltzTraP2; the conductivity mass is the harmonic mean of three perpendicular axes; k and [u v w], a lattice direction within 8°, refer to the cell that was run, which may be oblique and unlike the conventional one, and directions in round brackets are Cartesian in its frame; ± is the largest change with a tenth of the k-points left out)
| State | Carriers | Edge's character in the run that relaxed the cell | Edge at k | Valleys there, with spin | Band's width (eV) | Conductivity mass | Lightest | Heaviest | Density-of-states mass |
| --- | --- | --- | --- | --- | --- | --- | --- | --- | --- |
| S274 | holes | F p 30%, Ag d 27%, Sn s 27%, Sn p 12% | (0, 0, 0.5) | 2 | 0.31 | 6.94 ± 0.18 | 4.6 along [1 0 0] | 11 along [1 1 2] | 6.9 |
| S274 | electrons | Sn p 46%, F p 21% | (0.438, 0, −0.25), in a valley that is flat to 7 meV as far as (0.5, 0, 0) | 2 | 0.85 | 1.24 ± 0.01 | 0.57 along [0 1 0] | 26 along (0.00, 0.00, 1.00) | 2.6 |

The undoped crystal, with the gap for atoms at rest widened by 2.16 eV, as the dielectric-dependent hybrid of r²SCAN widens it
| State | T (K) | Gap (eV) | N_c (per cm³) | N_v (per cm³) | Carriers of each kind (per cm³) |
| --- | --- | --- | --- | --- | --- |
| S274 | 300 | 5.47 | 1.0×10²⁰ | 4.5×10²⁰ | 2.3×10⁻²⁶ |
| S274 | 600 | 5.47 | 2.2×10²⁰ | 1.1×10²¹ | 0.0050 |
| S274 | 900 | 5.47 | 3.6×10²⁰ | 1.7×10²¹ | 3.7×10⁵ |

The doped crystal at 300 K with one time between collisions (none for a conductivity mass over 3, and no Hall factor across an axis with such a mass)
| State | Carriers | Hall factor at 10¹⁷, for a field along the lightest, middle and heaviest axes |
| --- | --- | --- |
| S274 | electrons | none, none, 0.82 |

No mobility from the Boltzmann equation
For holes: The holes' conductivity mass is over 3 electron masses, so they would go only about an atomic spacing between collisions, and band transport doesn't describe them.
For electrons: It would need the static permittivity and the elastic constants of this cell from DFT.

The density's run stopped on the change in energy, with its residual still at 0.042, so its levels may not have settled fully,
  which no error bar covers.

Wall time and hardware
VASP, r²SCAN, the density and the bands at 198 k-points, with their fit; 30 atoms; 15356 s on 16 CPUs (AMD EPYC)
BoltzTraP2, four fits of the bands with their transport sums; 30 atoms; 14 s on 4 CPUs (AMD EPYC)
BoltzTraP2, one fit with the sums for the Hall factor; 30 atoms; 5 s on 16 CPUs (AMD EPYC)
